# A search for the easiest sulfiding for F1-1: Y3Ga5B8O24

Its self-consistent runs, the preliminary ones and those for corrections included. Energies and band edges depend on the cutoff and k-points, and different programs and functionals share no zero
| Program | Functional | Cutoff (eV) | Cell | Å³/atom | k-points | Energy (eV) | Pressure (GPa) | Largest force (eV/Å) |
| --- | --- | --- | --- | --- | --- | --- | --- | --- |
| VASP | r2scan+rvv10 (spin) | 500 | Ga2B2O6 | 8.589 | 13 | −95.07110 |  | 0.0368 |
| VASP | r2scan+rvv10 | 600 | Ga2B2O6 | 8.534 | 10 | −95.09014 | 0.022 | 0.0010 |
| VASP | r2scan+rvv10 | 600 | Ga2B2O6 | 8.534 | 32 | −95.09107 | 0.050 | 0.0010 |
| VASP | r2scan+rvv10 (spin) | 500 | Y6B6O18 | 10.917 | 8 | −370.59619 |  | 0.0917 |
| VASP | r2scan+rvv10 | 600 | Y6B6O18 | 10.835 | 7 | −370.61299 | 0.035 | 0.0060 |
| VASP | r2scan+rvv10 | 600 | Y6B6O18 | 10.835 | 18 | −370.61460 | 0.039 | 0.0055 |
| VASP | r2scan+rvv10 | 600 | S1H2 | 650.000 | 1 | −14.82476 | −0.001 | 0.0002 |
| VASP | r2scan+rvv10 | 600 | O1H2 | 650.000 | 1 | −15.06425 | −0.002 | 0.0013 |
| VASP | r2scan+rvv10 | 600 | O1H2 | 650.000 | 1 | −15.06427 | −0.002 | 0.0012 |
| VASP | r2scan+rvv10 (spin) | 500 | Ga4S6 | 21.961 | 10 | −98.95354 |  | 0.0481 |
| VASP | r2scan+rvv10 | 600 | Ga4S6 | 21.453 | 7 | −98.97485 | 0.082 | 0.0177 |
| VASP | r2scan+rvv10 | 600 | Ga4S6 | 21.453 | 33 | −98.98830 | 0.120 | 0.0240 |
| VASP | r2scan+rvv10 (spin) | 500 | B8O18Y4 | 9.189 | 10 | −337.01943 |  | 0.1149 |
| VASP | r2scan+rvv10 | 600 | B8O18Y4 | 9.106 | 7 | −337.04549 | 0.024 | 0.0373 |
| VASP | r2scan+rvv10 | 600 | B8O18Y4 | 9.106 | 42 | −337.04622 | 0.029 | 0.0372 |
| VASP | r2scan+rvv10 (spin) | 500 | Y4B20O36 | 9.426 | 6 | −605.73818 |  | 0.1575 |
| VASP | r2scan+rvv10 | 600 | Y4B20O36 | 9.100 | 4 | −606.01838 | 0.043 | 0.0077 |
| VASP | r2scan+rvv10 | 600 | Y4B20O36 | 9.100 | 17 | −606.02047 | −0.035 | 0.0079 |
